# Powder patterns and thermal motion: K12Mg4Zn3Sn5F36, polymorph F1

DFT here is VASP in r²SCAN+rVV10.

The nominal charges in K12Mg4Zn3Sn5F36 are K +1, Mg +2, Zn +2, Sn +2 and F -1.

Conventional cell of ordering F1-7 at 300 K, from DFT's static cell and the learned potential's expansion by zero-point and thermal motion together
Polymorph F1 is an ensemble of orderings. Patterns were simulated for ordering F1-7 (P1, 60 atoms), ordering F1-1 (P1, 60 atoms), ordering F1-2 (P1, 60 atoms) and ordering F1-10 (P1, 60 atoms), which stand for 52%, 19%, 14% and 7% of its weight at 300 K, each for itself and for any uncalculated orderings that are assigned to it. The drawn pattern is their sum with those weights. Each is a periodic ordering, so disorder within a crystal isn't included. The tables here are for ordering F1-7 alone.
| Space group | a (Å) | b | c | α (°) | β | γ |
| --- | --- | --- | --- | --- | --- | --- |
| P1 | 8.065 | 8.133 | 15.015 | 86.4 | 74.6 | 89.3 |

Its highest X-ray peaks from 2θ = 3.1° to 70°, simulated for a wavelength of 1.5406 Å and lines 0.12° wide, each given by the reflection that adds the most at its top, and how far the learned potential's own cell would shift that
| h k l | d (Å) | 2θ (°) | Peak's height (highest = 100) | Shift in 2θ (°) |
| --- | --- | --- | --- | --- |
| 2 0 −2 | 3.098 | 28.79 | 67 | −0.16 |
| 2 0 4 | 3.085 | 28.91 | 77 | −0.05 |
| 0 2 −3 | 3.014 | 29.62 | 100 | −0.18 |
| 2 2 1 | 2.878 | 31.05 | 77 | −0.03 |
| 2 −2 1 | 2.843 | 31.44 | 62 | 0.02 |
| 4 0 2 | 2.016 | 44.92 | 68 | −0.01 |

Mean square displacements in ordering F1-7 at 300 K, in the learned potential (Å²)
| F | Mg | K | Zn | Sn |
| --- | --- | --- | --- | --- |
| 0.0209 | 0.0082 | 0.0177 | 0.0084 | 0.0187 |

Limits and warnings
Texture, absorption, anomalous scattering and diffuse scattering are left out.
Each ordering is periodic, so lines that come only from its order would be weaker, broader or absent in a disordered sample.
In ordering F1-7 44% of the rms force at 300 K isn't harmonic, so its values at that temperature and above are rough.
In ordering F1-1 67% of the rms force at 600 K isn't harmonic, so its values at that temperature and above are rough.
For K in ordering F1-1 46% of the rms force isn't harmonic at 300 K, so that element's motion is rough from there.
In ordering F1-2 42% of the rms force at 300 K isn't harmonic, so its values at that temperature and above are rough.
In ordering F1-10 45% of the rms force at 300 K isn't harmonic, so its values at that temperature and above are rough.
No separate long-range electric term is added to the phonons, so the splitting of longitudinal from transverse optical modes is missing at Γ and rough near it.
